# Excerpts of the magnetic runs: Fe3Si4Se12F (part 3 of 4)

These runs are our DFT code's, and start from VASP's structure. Unless another functional is named they are based on r²SCAN, with a Hubbard U where the polymorph has one.

The nominal charges in Fe3Si4Se12F are Fe +3, Si +4, Se -2 and F -1.



Occupation-matrix control in r²SCAN+U, polymorph S28, Fe with 6 electrons: 9 of 9 starts converged (the shell has 5 high-spin fillings), and the lowest 9 are listed
start                         above lowest (eV an ion)  gap (eV)  moments (μB)
↑ z2 xz yz x2-y2 xy, ↓ x2-y2  0.0000                    0.00      Fe |m| 3.48 to 3.58
↑ z2 xz yz x2-y2 xy, ↓ z2     0.0001                    0.00      Fe |m| 3.48 to 3.58
↑ z2 xz yz x2-y2 xy, ↓ yz     0.0002                    0.00      Fe |m| 3.48 to 3.58
↑ z2 xz yz x2-y2 xy, ↓ xz     0.0009                    0.00      Fe |m| 3.48 to 3.58
↑ z2 xz yz x2-y2 xy, ↓ xy     0.2333                    0.00      Fe |m| 3.49 to 3.60
↑ z2 xz yz xy, ↓ xz xy        0.9453                    0.00      Fe |m| 2.14 to 2.31 Se |m| 0.00 to 0.12
↑ z2 xz yz xy, ↓ yz xy        0.9467                    0.00      Fe |m| 2.13 to 2.31 Se |m| 0.00 to 0.10
↑ xz yz xy, ↓ xz yz xy        2.1002                    0.00      Fe |m| 0.00 to 0.00
↑ z2 xz xy, ↓ z2 xz xy        2.1002                    0.00      Fe |m| 0.00 to 0.00

The routes to the ground state at that U, polymorph S28. Each is named for its start, which the run is free to leave. The fillings tried have the nominal charge's count of electrons, or one within an electron of it. Where none of them beat the state that the search began with, an element's lowest filling is that state's
route                          E (eV)         gap (eV)  moments (μB)
lowest of all                  -165132.12848  0.0       Fe +3.55,+3.51,+3.55,+3.55,+3.48,+3.58
each element's lowest filling  -165132.12847  0.0       Fe +3.55,+3.51,+3.55,+3.55,+3.48,+3.58
Our code's search              -165132.12708  0.0       Fe +3.55,+3.51,+3.55,+3.55,+3.48,+3.58
U-ramping                      not converged            none

Unlike fillings after relaxation of the cell and atoms in r²SCAN+U+D4, polymorph S28. The spin orders are calculated on filling 1
state      atoms  volume (Å³ an atom)  space group  E (eV)         gap (eV)  moments (μB)
filling 1  40     25.334               P1           -165137.33765  0.0       Fe +3.58,+3.58,+3.60,+3.57,+3.58,+3.62
filling 2  40     24.917               P1           -165131.6919   0.0       Fe +2.32,+2.27,+2.15,+2.20,+2.21,+2.18 Se |m| 0.00 to 0.12
filling 3  40     25.442               Cm           -165136.1085   0.0       Fe +3.62,+3.62,+3.62,+3.63,+3.59,+3.65

The same in HSE06+D4, polymorph S28
state      E (eV)         gap (eV)  moments (μB)
filling 1  -164903.38595  0.0       Fe +3.51,+3.51,+3.55,+3.53,+3.50,+3.57 Se |m| 0.00 to 0.12
filling 3  -164903.27754  0.0       Fe +3.54,+3.53,+3.56,+3.56,+3.51,+3.59 Se |m| 0.00 to 0.11
filling 2  -164901.16694  0.0       Fe +3.44,+3.45,+2.05,+2.09,+3.46,+2.08 Se |m| 0.00 to 0.15

The primitive cell to which the supercells and wavevectors below refer, and its spins, polymorph S28
a =   3.5695   0.0050   0.0154  (Å; length 3.570)
b =  -1.7017  12.8768  -0.0009  (Å; length 12.989)
c =  -0.0562  -3.2403  22.0414  (Å; length 22.278)
element  fractional position   moment (μB)
Fe       0.2021 0.4068 0.7040  +3.58
Fe       0.9224 0.8471 0.8312  +3.58
Fe       0.9599 0.9285 0.6332  +3.60
Fe       0.9954 0.9831 0.2124  +3.57
Fe       0.2920 0.5675 0.3420  +3.58
Fe       0.1669 0.3205 0.0754  +3.62

Collinear spin orders in r²SCAN+U, polymorph S28: the lowest 12 of 12, each against parallel spins in its own supercell (rows of the matrix on the primitive cell)
supercell    spins         above parallel (meV a primitive cell)  gap (eV)
101/010/002  uuuuuddddudu  98.978                                 0.00
101/011/002  uddududuudud  122.131                                0.00
101/010/002  udududdududu  122.694                                0.00
101/011/002  uudddudduuud  123.595                                0.00
101/011/002  uuduuudduddd  125.181                                0.00
101/011/002  udduddduuduu  126.851                                0.00
101/010/002  uuduuddduddu  127.319                                0.00
101/010/002  uuuuuudddddd  127.369                                0.00
101/010/002  udddduduuuud  129.710                                0.00
101/011/002  uduudddudduu  130.771                                0.00
101/010/002  uddududuudud  131.742                                0.00
101/011/002  uuuuuudddddd  132.982                                0.00

The order that is called the lowest from here on, polymorph S28
uuuuuuuuuuuu in 101/010/002

Orders of polymorph S28 that are left out of that ranking and of the fit
supercell    spins         above parallel (meV a primitive cell)  why
100/010/001  uduudd        -21.890                                A shell's filling changed, in it or in its cell's parallel start.
100/010/001  uddduu        -11.876                                A shell's filling changed, in it or in its cell's parallel start.
100/010/001  uuduuu        -15.024                                A shell's filling changed, in it or in its cell's parallel start.
100/010/001  uduudu        -13.577                                A shell's filling changed, in it or in its cell's parallel start.
100/010/001  uddddu        -13.844                                A shell's filling changed, in it or in its cell's parallel start.
100/010/001  uuuddu        -12.851                                A shell's filling changed, in it or in its cell's parallel start.
100/010/001  uududu        -15.192                                A shell's filling changed, in it or in its cell's parallel start.
100/010/001  uduuud        -21.466                                A shell's filling changed, in it or in its cell's parallel start.
100/010/001  uududd        -23.246                                A shell's filling changed, in it or in its cell's parallel start.
100/010/001  uddddd        3.501                                  A shell's filling changed, in it or in its cell's parallel start.
100/011/002  uuduuddduddu  -17.162                                A shell's filling changed, in it or in its cell's parallel start.
100/011/002  uuudddddduuu  -13.580                                A shell's filling changed, in it or in its cell's parallel start.
100/011/002  ududdududuud  -14.691                                A shell's filling changed, in it or in its cell's parallel start.
100/011/002  udddudduuudu  -14.064                                A shell's filling changed, in it or in its cell's parallel start.
100/010/001  uudddu        -25.161                                A shell's filling changed, in it or in its cell's parallel start.
100/010/001  ududuu        -19.495                                A shell's filling changed, in it or in its cell's parallel start.
100/010/001  uuuudd        -10.607                                A shell's filling changed, in it or in its cell's parallel start.
100/011/002  uuududdddudu  -15.250                                A shell's filling changed, in it or in its cell's parallel start.
100/011/002  uduuduududud  -24.182                                A shell's filling changed, in it or in its cell's parallel start.
100/011/002  uduuudududdu  -14.249                                A shell's filling changed, in it or in its cell's parallel start.
100/011/002  uduuudduduud  -21.973                                A shell's filling changed, in it or in its cell's parallel start.
100/011/002  udududdududu  -22.866                                A shell's filling changed, in it or in its cell's parallel start.
100/011/002  udduduudddud  -15.599                                A shell's filling changed, in it or in its cell's parallel start.
100/010/001  ududdu        -24.469                                A shell's filling changed, in it or in its cell's parallel start.

Heisenberg fit, E = −Σ J s·s′ over pairs of unit spins within 8.25 Å, polymorph S28: 12 orders, rms energy 125.234 meV, rms miss of an order that is left out 1.206 meV
pair   distance (Å)  pairs a cell  J (meV)         error (meV)
Fe–Fe  3.57–3.57     6             12.310          0.436
Fe–Fe  4.68–4.68     1             -5.425          3.217
Fe–Fe  5.66–5.66     1             -1.818          1.577
Fe–Fe  5.88–5.89     2             -2.187          1.585
Fe–Fe  6.13–6.21     2             -1.636          0.580
Fe–Fe  6.24–6.32     2             -1.973          0.577
Fe–Fe  6.67–6.71     4             not determined
Fe–Fe  7.06–7.14     8             0.764           0.309
Fe–Fe  7.24–7.33     3             -0.259          0.292
Fe–Fe  7.35–7.35     1             -0.085          0.354
Fe–Fe  7.56–7.66     4             0.086           0.182
Fe–Fe  7.98–8.05     2             not determined
Fe–Fe  8.12–8.12     1             not determined

Our DFT code, HSE06, polymorph S28, the lowest order, run in supercell 101/010/002
Crystal: 80 atoms, lattice volume = 2026.738 Å³
Magnetization: 46.0000 μB (549.0000 up, 503.0000 down)
Absolute magnetization: 48.6922 μB (∫|ρ↑−ρ↓|, with the PAW one-centre terms)
E sigma→0 (E₀):  -329785.397527 eV

Our DFT code, HSE06, polymorph S28, a rival (uuuuuddddudu in 101/010/002), run in supercell 101/010/002
Crystal: 80 atoms, lattice volume = 2026.738 Å³
Magnetization: 7.0000 μB (529.5000 up, 522.5000 down)
Absolute magnetization: 47.8359 μB (∫|ρ↑−ρ↓|, with the PAW one-centre terms)
E sigma→0 (E₀):  -329785.214739 eV

That rival above the lowest order, polymorph S28. It is the closest among the orders that fit one supercell with the lowest, kept their moments before the hybrid and differ from it in the fitted pairs' alignments. The hybrid's difference is rounded to a hundredth of a meV
functional  meV a primitive cell
r²SCAN+U    98.978
HSE06       91.390
a hybrid run here has next to no gap, so its net moment needn't follow its count of spins, and the difference can include a change of band filling

Classical Monte Carlo on the fitted couplings, without anisotropy, polymorph S28. Those that aren't determined keep the damped fit's own values. The order parameter m is the root of the spins' share in their strongest wavevector, and the other columns are the largest cell's. χ is from the net moment's mean square with nothing subtracted, so in a cell with a net moment it grows with the cell
T (K)  m, 576 spins  m, 768 spins  m, 3456 spins  C (k_B a spin)  χ (μB/T a spin)  net moment / saturation  wavevector
9.63   0.640         0.558         0.573          0.95            4.82             0.064                    0 0.5 0.5
11.9   0.573         0.570         0.584          1.01            1.66             0.043                    0 0.5 0.25
15.8   0.573         0.553         0.549          0.85            2.77             0.065                    0 0.5 0.5
20     0.544         0.518         0.437          1.01            1.32             0.048                    0 0.5 0.5
25.9   0.493         0.502         0.378          1.18            0.786            0.042                    0 0 0.25
34.4   0.474         0.462         0.336          1.14            1.05             0.058                    0 0.5 0.5
45.7   0.430         0.401         0.267          1.48            0.265            0.033                    0 0.5 0.25
56.5   0.398         0.365         0.214          1.44            0.143            0.026                    0 0.167 0
75     0.334         0.294         0.161          1.08            0.0653           0.020                    0 0 0.25
92.7   0.288         0.251         0.135          0.67            0.0493           0.020                    0 0.167 0
123    0.244         0.219         0.114          0.53            0.036            0.020                    0 0.333 0.75

Peaks in that Monte Carlo, polymorph S28
spins  peak of m's variance (K)  maximum of smoothed C (K)  its height (k_B a spin)
576    8.18                      36.9                       1.23
768    13.4                      45.7                       1.37
3456   31.39                     52.6                       1.39
peak of m's variance for 8 sets of couplings drawn from the fit's errors, each cooled through half as many temperatures, 576 spins (K): 11.65, 11.34, 3.74, 17.04, 41.69, 10.3, 12.51, 23.18
their standard deviation (K): 11.63
m at the lowest temperature (2 K), from the smallest cell to the largest: 0.688, 0.697, 0.673
the largest cell's strongest wavevector at the 37 temperatures below the peak: 0 0.5 0.5 at 23; 0 0 0.25 at 7; 0 0.5 0.25 at 7
its highest m there: 0.681, too low to establish an order with one wavevector

The lowest order after its own relaxation in r²SCAN+U+D4, polymorph S28. A supercell has its own k-mesh, so this energy doesn't compare with the primitive cell's
state         atoms  volume (Å³ an atom)  space group  E (eV)         gap (eV)  moments (μB)
lowest order  80     25.334               P1           -330274.67542  0.0       Fe |m| 3.57 to 3.62



Our DFT code, the lowest of the runs with spin–orbit coupling, polymorph S28. Fully relativistic potentials give this energy a zero of its own.
  R²SCAN+U gives a shell that isn't half full too little orbital moment, in an f shell by several times, so its orbital and total
  moments here are unreliable
Magnetization: |M| = 45.9782 μB,  M = (-0.0065, -0.0015, +45.9782) μB
E sigma→0 (E₀):  -330089.425895 eV
--- Hubbard shell moments (per corrected site; Tr N in electrons; μ in μ_B) ---
  shell 0 (Fe): Tr N=6.3001  μ_S=(-0.0002, +0.0001, +3.6437)  μ_L=(-0.0049, +0.0025, +0.0638)  μ=(-0.0051, +0.0026, +3.7075)
  shell 1 (Fe): Tr N=6.2779  μ_S=(-0.0000, +0.0002, +3.6684)  μ_L=(+0.0003, +0.0066, +0.0561)  μ=(+0.0003, +0.0068, +3.7245)
  shell 2 (Fe): Tr N=6.2909  μ_S=(-0.0002, +0.0001, +3.6633)  μ_L=(-0.0055, +0.0049, +0.0633)  μ=(-0.0057, +0.0050, +3.7266)
  shell 3 (Fe): Tr N=6.2992  μ_S=(-0.0003, +0.0001, +3.6426)  μ_L=(-0.0069, +0.0018, +0.0613)  μ=(-0.0072, +0.0018, +3.7039)
  shell 4 (Fe): Tr N=6.2740  μ_S=(+0.0000, -0.0001, +3.6712)  μ_L=(+0.0007, -0.0059, +0.0523)  μ=(+0.0008, -0.0059, +3.7236)
  (the other shells' lines are left out)

On the structure relaxed in HSE06+D4, polymorph S28 (80 atoms, P1, 23.974 Å³ an atom). The gaps are between the points of a coarse k-mesh, and so are upper limits
method and order        E (eV)         gap (eV)  net moment (μB)  moments (μB)
HSE06+D4, lowest order  -329809.54658  0.0       46.0             Fe |m| 3.47 to 3.55

The lowest order's own cell after that relaxation, and its moments over 0.3 μB, polymorph S28
a =   7.0510  -0.0182   0.0226  (Å; length 7.051)
b =   1.7314 -12.6341  -0.0155  (Å; length 12.752)
c =   3.5916   3.1432 -21.5205  (Å; length 22.043)
element  fractional position   moment (μB)
Fe       0.4514 0.5927 0.2961  +3.49
Fe       0.8776 0.1487 0.1682  +3.47
Fe       0.7963 0.0713 0.3679  +3.53
Fe       0.1034 0.0165 0.7876  +3.49
Fe       0.3161 0.4326 0.6573  +3.47
Fe       0.1231 0.6811 0.9249  +3.55
Fe       0.9514 0.5927 0.2961  +3.49
Fe       0.3776 0.1487 0.1682  +3.47
Fe       0.2963 0.0713 0.3679  +3.53
Fe       0.6034 0.0165 0.7876  +3.49
Fe       0.8161 0.4326 0.6573  +3.47
Fe       0.6231 0.6811 0.9249  +3.55

Starting structure, polymorph S3, as r²SCAN+rVV10 relaxed it
atoms  volume (Å³ an atom)
20     23.827

Our DFT code, linear response in r²SCAN+U, polymorph S3, in a first state, with U in = Fe 4.0 eV, cell repeated 2×2×1
Crystal: 80 atoms, lattice volume = 1906.144 Å³
Fe (atom 5 and its equivalents): n₀ = 6.3349, χ₀ = -0.2404 eV⁻¹, χ = -0.1128 eV⁻¹, U = 4.643 eV
Fe (atom 6 and its equivalents): n₀ = 6.3115, χ₀ = -0.1732 eV⁻¹, χ = -0.0931 eV⁻¹, U = 4.960 eV
Fe (atom 7 and its equivalents): n₀ = 6.2595, χ₀ = -0.4031 eV⁻¹, χ = -0.1454 eV⁻¹, U = 4.367 eV

Our DFT code, linear response in r²SCAN+U, polymorph S3, in the lowest state of the search below, with U in = Fe 4.66 eV, cell repeated 2×2×1
Crystal: 80 atoms, lattice volume = 1906.144 Å³
Fe (atom 5 and its equivalents): n₀ = 6.3502, χ₀ = -0.1904 eV⁻¹, χ = -0.0984 eV⁻¹, U = 4.906 eV
Fe (atom 6 and its equivalents): n₀ = 6.2954, χ₀ = -0.1429 eV⁻¹, χ = -0.0867 eV⁻¹, U = 4.529 eV
Fe (atom 7 and its equivalents): n₀ = 6.3968, χ₀ = -0.2292 eV⁻¹, χ = -0.1049 eV⁻¹, U = 5.167 eV



Occupation-matrix control in r²SCAN+U, polymorph S3, Fe with 6 electrons on two of the cell's three Fe ions, over which the whole cell's energy is shared, while the others start as they last ended: 9 of 9 starts converged (the shell has 5 high-spin fillings), and the lowest 9 are listed
start                         above lowest (eV an ion)  gap (eV)  moments (μB)
↑ z2 xz yz xy, ↓ xz xy        0.0000                    0.00      Fe |m| 3.18 to 3.46 Se |m| 0.00 to 0.26
↑ z2 xz yz x2-y2 xy, ↓ z2     0.0135                    0.00      Fe |m| 3.43 to 3.57
↑ z2 xz yz x2-y2 xy, ↓ yz     0.0138                    0.00      Fe |m| 3.43 to 3.57
↑ z2 xz yz x2-y2 xy, ↓ xz     0.0155                    0.00      Fe |m| 3.43 to 3.57
↑ z2 xz yz x2-y2 xy, ↓ x2-y2  0.0160                    0.00      Fe |m| 3.44 to 3.55
↑ z2 xz yz x2-y2 xy, ↓ xy     0.2175                    0.00      Fe |m| 3.40 to 3.66
↑ z2 xz yz xy, ↓ yz xy        0.4576                    0.00      Fe |m| 2.22 to 3.32 Se |m| 0.00 to 0.29
↑ xz yz xy, ↓ xz yz xy        1.1318                    0.00      Fe |m| 0.14 to 3.56
↑ z2 xz xy, ↓ z2 xz xy        1.1322                    0.00      Fe |m| 0.14 to 3.55

Occupation-matrix control in r²SCAN+U, polymorph S3, Fe with 5 electrons on one of the cell's three Fe ions, over which the whole cell's energy is shared, while the others start as they last ended: 5 of 5 starts converged (the shell has 1 high-spin filling), and the lowest 5 are listed
start                        above lowest (eV an ion)  gap (eV)  moments (μB)
↑ xz yz xy, ↓ xz xy          0.0000                    0.00      Fe |m| 3.21 to 3.48 Se |m| 0.00 to 0.20
↑ z2 xz yz xy, ↓ xy          0.0001                    0.00      Fe |m| 3.21 to 3.48 Se |m| 0.00 to 0.20
↑ xz yz xy, ↓ yz xy          0.0001                    0.00      Fe |m| 3.21 to 3.48 Se |m| 0.00 to 0.20
↑ z2 xz yz xy, ↓ xz          0.0175                    0.00      Fe |m| 3.19 to 3.47 Se |m| 0.00 to 0.23
↑ z2 xz yz x2-y2 xy, ↓ none  0.0448                    0.00      Fe |m| 3.42 to 3.58

The routes to the ground state at that U, polymorph S3. Each is named for its start, which the run is free to leave. The fillings tried have the nominal charge's count of electrons, or one within an electron of it. Where none of them beat the state that the search began with, an element's lowest filling is that state's
route                          E (eV)         gap (eV)  moments (μB)
lowest of all                  -82564.14742   0.0       Fe +3.36,+3.48,+3.21 Se |m| 0.00 to 0.20
each element's lowest filling  -82564.14606   0.0       Fe +3.36,+3.48,+3.21 Se |m| 0.00 to 0.20
Our code's search              -82564.14742   0.0       Fe +3.36,+3.48,+3.21 Se |m| 0.00 to 0.20
U-ramping                      not converged            none

Unlike fillings after relaxation of the cell and atoms in r²SCAN+U+D4, polymorph S3. The spin orders are calculated on filling 3
state      atoms  volume (Å³ an atom)  space group  E (eV)        gap (eV)  moments (μB)
filling 1  20     24.814               P1           -82567.18229  0.0       Fe +3.50,+3.57,+3.36 Se |m| 0.00 to 0.29
filling 2  20     24.836               P1           -82567.17879  0.0       Fe +3.48,+3.57,+3.38 Se |m| 0.00 to 0.30
filling 3  20     24.866               P1           -82567.30583  0.0       Fe +3.57,+3.59,+3.71

The same in HSE06+D4, polymorph S3
state      E (eV)        gap (eV)  moments (μB)
filling 3  -82451.25819  0.0       Fe +3.54,+3.50,+3.64
filling 1  -82450.82921  0.0       Fe +3.42,+3.48,+3.28 Se |m| 0.00 to 0.19

The primitive cell to which the supercells and wavevectors below refer, and its spins, polymorph S3
a =   3.5728   0.0182  -0.0063  (Å; length 3.573)
b =   0.0409   6.1015  -0.0340  (Å; length 6.102)
c =   1.6835   0.0938  22.8101  (Å; length 22.872)
element  fractional position   moment (μB)
Fe       0.8073 0.1373 0.3660  +3.57
Fe       0.6826 0.9985 0.6469  +3.59
Fe       0.2582 0.1376 0.4882  +3.71


The order that is called the lowest from here on, polymorph S3
uudddu in 100/011/002
By total energy a primitive cell, a run in another supercell lies below it, because the two supercells' parallel starts differ by more than its lead over that run. That can come from their k-meshes, or from a parallel start trapped in a higher state, which would flatter its supercell's orders, so this order may not be the lowest.

Orders of polymorph S3 that are left out of that ranking and of the fit
supercell    spins         above parallel (meV a primitive cell)  why
100/010/001  uud           12.334                                 A shell's filling changed, in it or in its cell's parallel start.
101/011/002  uudddu        53.206                                 A shell's filling changed, in it or in its cell's parallel start.
101/011/002  uddduu        44.844                                 A shell's filling changed, in it or in its cell's parallel start.
100/011/002  ududud        -6.632                                 A shell's filling changed, in it or in its cell's parallel start.
101/010/002  uudddu        38.501                                 A shell's filling changed, in it or in its cell's parallel start.
101/010/002  uddduu        38.082                                 A shell's filling changed, in it or in its cell's parallel start.
101/010/003  uuuuudddu     16.061                                 A shell's filling changed, in it or in its cell's parallel start.
101/010/003  uuudduddd     67.683                                 A shell's filling changed, in it or in its cell's parallel start.
101/010/003  uduuddduu     47.972                                 A shell's filling changed, in it or in its cell's parallel start.
101/010/003  ududuudud     39.563                                 A shell's filling changed, in it or in its cell's parallel start.
101/011/003  uuuuudddu     66.737                                 A shell's filling changed, in it or in its cell's parallel start.
101/011/003  uuudududd     81.292                                 A shell's filling changed, in it or in its cell's parallel start.
101/011/003  uduuddduu     72.604                                 A shell's filling changed, in it or in its cell's parallel start.
101/011/003  uuudduddd     74.361                                 A shell's filling changed, in it or in its cell's parallel start.
100/011/003  uuududddd     15.471                                 A shell's filling changed, in it or in its cell's parallel start.
101/012/004  udduddduuduu  85.169                                 A shell's filling changed, in it or in its cell's parallel start.
102/011/004  uuuudddddduu  27.056                                 A shell's filling changed, in it or in its cell's parallel start.
102/011/004  uuuduudddudd  26.775                                 A shell's filling changed, in it or in its cell's parallel start.
100/011/003  uduududud     -4.478                                 A shell's filling changed, in it or in its cell's parallel start.
101/012/003  uuuuddddu     57.973                                 A shell's filling changed, in it or in its cell's parallel start.
101/012/003  uudduuudu     73.458                                 A shell's filling changed, in it or in its cell's parallel start.
101/012/003  uuudduddd     77.656                                 A shell's filling changed, in it or in its cell's parallel start.
100/011/004  uuududdddudu  -4.301                                 A shell's filling changed, in it or in its cell's parallel start.
101/010/004  uuuuuddddddu  58.303                                 A shell's filling changed, in it or in its cell's parallel start.
101/011/003  uuuuddddu     79.542                                 A shell's filling changed, in it or in its cell's parallel start.
101/012/004  uudududdudud  79.447                                 A shell's filling changed, in it or in its cell's parallel start.
102/011/004  uududddduduu  31.225                                 A shell's filling changed, in it or in its cell's parallel start.
100/011/004  uduudududdud  -1.494                                 A shell's filling changed, in it or in its cell's parallel start.
101/012/003  uuuuudddu     65.304                                 A shell's filling changed, in it or in its cell's parallel start.


Our DFT code, HSE06, polymorph S3, the lowest order, run in supercell 100/011/002
Crystal: 40 atoms, lattice volume = 994.626 Å³
Magnetization: -0.4091 μB (262.7955 up, 263.2045 down)
Absolute magnetization: 24.6689 μB (∫|ρ↑−ρ↓|, with the PAW one-centre terms)
E sigma→0 (E₀):  -164891.517840 eV

Our DFT code, HSE06, polymorph S3, a rival (uuu in 100/010/001), run in supercell 100/011/002
Crystal: 40 atoms, lattice volume = 994.626 Å³
Magnetization: 22.3313 μB (274.1656 up, 251.8344 down)
Absolute magnetization: 24.6956 μB (∫|ρ↑−ρ↓|, with the PAW one-centre terms)
E sigma→0 (E₀):  -164891.352320 eV

That rival above the lowest order, polymorph S3. It is the closest among the orders that fit one supercell with the lowest, kept their moments before the hybrid and differ from it in the fitted pairs' alignments. The hybrid's difference is rounded to a hundredth of a meV
functional  meV a primitive cell
r²SCAN+U    26.174
HSE06       82.760
other orders that lie below that rival in r²SCAN+U and weren't run in HSE06: 1, the nearest within 14.679 meV of the lowest
a hybrid run here has next to no gap, so its net moment needn't follow its count of spins, and the difference can include a change of band filling



The lowest order after its own relaxation in r²SCAN+U+D4, polymorph S3. A supercell has its own k-mesh, so this energy doesn't compare with the primitive cell's
state         atoms  volume (Å³ an atom)  space group  E (eV)         gap (eV)  moments (μB)
lowest order  40     24.846               P1           -165134.70063  0.0       Fe +3.50,+3.57,-3.68,-3.50,-3.57,+3.68 Se |m| 0.00 to 0.22



Our DFT code, the lowest of the runs with spin–orbit coupling, polymorph S3. Fully relativistic potentials give this energy a zero of its own.
  R²SCAN+U gives a shell that isn't half full too little orbital moment, in an f shell by several times, so its orbital and total
  moments here are unreliable
Magnetization: |M| = 0.0000 μB,  M = (+0.0000, -0.0000, +0.0000) μB
E sigma→0 (E₀):  -165042.065474 eV
--- Hubbard shell moments (per corrected site; Tr N in electrons; μ in μ_B) ---
  shell 0 (Fe): Tr N=6.3015  μ_S=(+3.5977, +0.0001, -0.0001)  μ_L=(+0.0657, +0.0082, +0.0062)  μ=(+3.6634, +0.0083, +0.0061)
  shell 1 (Fe): Tr N=6.2789  μ_S=(+3.6530, +0.0002, +0.0001)  μ_L=(+0.0652, -0.0110, -0.0099)  μ=(+3.7181, -0.0108, -0.0098)
  shell 2 (Fe): Tr N=6.1382  μ_S=(-3.7444, +0.0002, -0.0000)  μ_L=(-0.0857, -0.0002, +0.0006)  μ=(-3.8301, +0.0000, +0.0006)
  shell 3 (Fe): Tr N=6.3015  μ_S=(-3.5977, -0.0001, +0.0001)  μ_L=(-0.0657, -0.0082, -0.0062)  μ=(-3.6634, -0.0083, -0.0061)
  shell 4 (Fe): Tr N=6.2789  μ_S=(-3.6530, -0.0002, -0.0001)  μ_L=(-0.0652, +0.0110, +0.0099)  μ=(-3.7181, +0.0108, +0.0098)
  (the other shells' lines are left out)

On the structure relaxed in HSE06+D4, polymorph S3 (40 atoms, P1, 23.589 Å³ an atom). The gaps are between the points of a coarse k-mesh, and so are upper limits
method and order          E (eV)         gap (eV)  net moment (μB)  moments (μB)
HSE06+D4, lowest order    -164903.28307  0.0       -0.0             Fe +3.38,+3.42,-3.52,-3.38,-3.42,+3.52 Se |m| 0.00 to 0.14
HSE06+D4, parallel spins  -164902.81534  0.0       22.28            Fe +3.51,+3.42,+3.52,+3.51,+3.42,+3.52

The lowest order's own cell after that relaxation, and its moments over 0.3 μB, polymorph S3
a =  -3.5468  -0.0000   0.0059  (Å; length 3.547)
b =   0.0202  11.9819  -0.0806  (Å; length 11.982)
c =  -1.6814  -6.0476 -22.1591  (Å; length 23.031)
element  fractional position   moment (μB)
Fe       0.1915 0.8759 0.6251  +3.38
Fe       0.3173 0.6797 0.3542  +3.42
Fe       0.7444 0.8221 0.5118  -3.52
Fe       0.1885 0.3758 0.6251  -3.38
Fe       0.3170 0.1796 0.3542  -3.42
Fe       0.7414 0.3220 0.5118  +3.52

Starting structure, polymorph S4, as r²SCAN+rVV10 relaxed it
atoms  volume (Å³ an atom)
20     23.898

Our DFT code, linear response in r²SCAN+U, polymorph S4, in a first state, with U in = Fe 4.0 eV, cell repeated 2×2×1
Crystal: 80 atoms, lattice volume = 1911.879 Å³
Fe (atom 5 and its equivalents): n₀ = 6.3827, χ₀ = -0.2241 eV⁻¹, χ = -0.1051 eV⁻¹, U = 5.045 eV
Fe (atom 6 and its equivalents): n₀ = 6.3138, χ₀ = -0.1625 eV⁻¹, χ = -0.0929 eV⁻¹, U = 4.606 eV
Fe (atom 7 and its equivalents): n₀ = 6.4122, χ₀ = -0.2605 eV⁻¹, χ = -0.1104 eV⁻¹, U = 5.215 eV

Our DFT code, linear response in r²SCAN+U, polymorph S4, in the lowest state of the search below, with U in = Fe 4.96 eV, cell repeated 2×2×1
Crystal: 80 atoms, lattice volume = 1911.879 Å³
Fe (atom 5 and its equivalents): n₀ = 6.3519, χ₀ = -0.1849 eV⁻¹, χ = -0.0964 eV⁻¹, U = 4.967 eV
Fe (atom 6 and its equivalents): n₀ = 6.2842, χ₀ = -0.1339 eV⁻¹, χ = -0.0836 eV⁻¹, U = 4.484 eV
Fe (atom 7 and its equivalents): n₀ = 6.3843, χ₀ = -0.2128 eV⁻¹, χ = -0.1016 eV⁻¹, U = 5.142 eV



Occupation-matrix control in r²SCAN+U, polymorph S4, Fe with 6 electrons: 9 of 9 starts converged (the shell has 5 high-spin fillings), and the lowest 9 are listed. Heights are counted from the state that the search began with, which lies below them all
start                         above lowest (eV an ion)  gap (eV)  moments (μB)
↑ z2 xz yz xy, ↓ yz xy        0.0040                    0.00      Fe |m| 3.21 to 3.48 Se |m| 0.00 to 0.27
↑ z2 xz yz x2-y2 xy, ↓ xz     0.0043                    0.00      Fe |m| 3.21 to 3.48 Se |m| 0.00 to 0.27
↑ z2 xz yz x2-y2 xy, ↓ yz     0.0043                    0.00      Fe |m| 3.21 to 3.48 Se |m| 0.00 to 0.27
↑ z2 xz yz x2-y2 xy, ↓ xy     0.0044                    0.00      Fe |m| 3.22 to 3.49 Se |m| 0.00 to 0.24
↑ z2 xz yz x2-y2 xy, ↓ z2     0.0478                    0.00      Fe |m| 3.37 to 3.50
↑ z2 xz yz x2-y2 xy, ↓ x2-y2  0.2741                    0.00      Fe |m| 3.52 to 3.79 Se |m| 0.00 to 0.25
↑ z2 xz yz xy, ↓ xz xy        0.3396                    0.00      Fe |m| 2.22 to 3.30 Se |m| 0.00 to 0.28
↑ xz yz xy, ↓ xz yz xy        1.1032                    0.00      Fe |m| 0.09 to 1.54 Se |m| 0.00 to 0.19
↑ z2 xz xy, ↓ z2 xz xy        1.1157                    0.00      Fe |m| 0.03 to 1.65 Se |m| 0.00 to 0.27

The routes to the ground state at that U, polymorph S4. Each is named for its start, which the run is free to leave. The fillings tried have the nominal charge's count of electrons, or one within an electron of it. Where none of them beat the state that the search began with, an element's lowest filling is that state's
route                          E (eV)         gap (eV)  moments (μB)
lowest of all                  -82563.87671   0.0       Fe +3.33,+3.50,+3.24 Se |m| 0.00 to 0.21
each element's lowest filling  -82563.87479   0.0       Fe +3.33,+3.50,+3.24 Se |m| 0.00 to 0.21
Our code's search              -82563.775     0.0       Fe +3.38,+3.51,+3.63
U-ramping                      not converged            none

Unlike fillings after relaxation of the cell and atoms in r²SCAN+U+D4, polymorph S4. The spin orders are calculated on filling 1
state                      atoms  volume (Å³ an atom)  space group  E (eV)        gap (eV)  moments (μB)
filling 1                  20     25.076               P1           -82566.94504  0.0       Fe +3.49,+3.58,+3.40 Se |m| 0.00 to 0.31
filling 2 (stopped short)  20     23.898               P1           -82566.31093  0.0       Fe +3.30,+3.50,+3.23 Se |m| 0.00 to 0.27
filling 3                  20     24.6                 Pm           -82563.21548  0.0       Fe +0.49,+0.04,+1.54 Se |m| 0.00 to 0.18

The same in HSE06+D4, polymorph S4
state      E (eV)        gap (eV)  moments (μB)
filling 1  -82450.7416   0.0       Fe +3.38,+3.48,+3.32 Se |m| 0.00 to 0.19
filling 3  -82448.78822  0.0       Fe +3.10,+0.07,+1.53 Se |m| 0.00 to 0.31

The primitive cell to which the supercells and wavevectors below refer, and its spins, polymorph S4
a =   3.5220  -0.0016  -0.0016  (Å; length 3.522)
b =  -0.0038   6.1303  -0.0329  (Å; length 6.130)
c =  -0.0105  -1.3673  23.2355  (Å; length 23.276)
element  fractional position   moment (μB)
Fe       0.0962 0.9548 0.6263  +3.49
Fe       0.1035 0.8799 0.3537  +3.58
Fe       0.5969 0.9435 0.5026  +3.40

Collinear spin orders in r²SCAN+U, polymorph S4: the lowest 14 of 18, each against parallel spins in its own supercell (rows of the matrix on the primitive cell)
supercell    spins         above parallel (meV a primitive cell)  gap (eV)
100/010/004  uuuuuuuuuudu  14.263                                 0.00
101/010/004  uuuuuuuuuudu  38.146                                 0.00
100/011/004  uuuuuudddddd  41.777                                 0.00
100/010/001  udu           57.370                                 0.00
100/011/003  uuuuuuddd     58.890                                 0.00
100/011/002  ududud        89.519                                 0.00
100/011/002  uuuddd        92.358                                 0.00
101/010/002  ududud        96.696                                 0.00
101/010/002  uddduu        98.918                                 0.00
101/010/002  uudddu        101.116                                0.00
101/010/002  uuuddd        102.711                                0.00
101/010/003  uuududddu     105.246                                0.00
101/010/003  uuuuudddd     110.167                                0.00
101/012/003  uuududddu     133.967                                0.00

The order that is called the lowest from here on, polymorph S4
uuu in 100/010/001

Orders of polymorph S4 that are left out of that ranking and of the fit
supercell    spins         above parallel (meV a primitive cell)  why
100/010/001  uud           93.183                                 A shell's filling changed, in it or in its cell's parallel start.
100/010/001  udd           53.996                                 A shell's filling changed, in it or in its cell's parallel start.
100/011/002  uudddu        53.554                                 A shell's filling changed, in it or in its cell's parallel start.
100/011/002  uddduu        84.432                                 A shell's filling changed, in it or in its cell's parallel start.
101/011/002  uddduu        112.913                                A shell's filling changed, in it or in its cell's parallel start.
101/010/003  uuudduuud     97.340                                 A shell's filling changed, in it or in its cell's parallel start.
101/010/003  ududuuudd     105.052                                A shell's filling changed, in it or in its cell's parallel start.
100/011/003  uududdddu     52.952                                 A shell's filling changed, in it or in its cell's parallel start.
101/012/003  udduddduu     138.528                                A shell's filling changed, in it or in its cell's parallel start.
101/012/003  uuudduuud     137.663                                A shell's filling changed, in it or in its cell's parallel start.
100/011/003  uduudddud     85.195                                 A shell's filling changed, in it or in its cell's parallel start.
101/011/002  ududud        119.039                                A shell's filling changed, in it or in its cell's parallel start.
101/012/004  uduudddudduu  147.238                                A shell's filling changed, in it or in its cell's parallel start.
100/011/003  uuuuudddu     54.904                                 A shell's filling changed, in it or in its cell's parallel start.
101/011/002  uuuddd        135.345                                A shell's filling changed, in it or in its cell's parallel start.
100/011/004  uduudddudduu  89.193                                 A shell's filling changed, in it or in its cell's parallel start.
101/012/003  ududuuudd     139.942                                A shell's filling changed, in it or in its cell's parallel start.
101/010/003  uuudduudd     107.364                                A shell's filling changed, in it or in its cell's parallel start.
100/011/004  uuduuddduddu  75.315                                 A shell's filling changed, in it or in its cell's parallel start.
101/012/004  ududuudududd  139.683                                A shell's filling changed, in it or in its cell's parallel start.
101/010/003  uuudududd     109.280                                A shell's filling changed, in it or in its cell's parallel start.
101/011/002  uuddud        101.207                                A shell's filling changed, in it or in its cell's parallel start.
100/010/004  uuuuuuuuuudd  13.332                                 A shell's filling changed, in it or in its cell's parallel start.
